# Charges and bonding: Ba4Ti3Si3, polymorph S13 (part 1 of 2)

Ba4Ti3Si3 is treated as an alloy, with no charges.

It is one ordered structure, in space group P1.

Bader's analysis divides space at the surfaces across which the electron density has no gradient, so that each nucleus has a basin. The basins were found in the density of all electrons, rebuilt from the projector-augmented waves, with the weights of Yu and Trinkle in critic2. The smooth valence density was then added up in them, since a grid can't resolve the cusps at the nuclei.

The cell has 60 atoms, and these vectors in Å, which fix the axes x, y and z and all fractional coordinates: a₁ = (7.5334, -0.0018, 0.0111); a₂ = (0.1199, 12.7000, 0.0070); a₃ = (1.9460, 4.7568, 19.4402). The density is that of r²SCAN+rVV10 in VASP at 600 eV, on a 5×3×2 mesh of k-points, and is tabulated on a grid of 108×192×288 points.

```
       N       E                     dE             d eps       ncg     rms          rms(c)
DAV:   1    -0.111448755339E+04   -0.11145E+04   -0.32942E+01 15816   0.188E+01    0.155E+01
DAV:   2    -0.127629914477E+04   -0.16181E+03   -0.19154E+02 17816   0.647E+01    0.438E+01
DAV:   3    -0.109695648971E+04    0.17934E+03   -0.14803E+02 18488   0.426E+01    0.156E+01
DAV:   4    -0.110295031647E+04   -0.59938E+01   -0.34561E+01 17304   0.206E+01    0.905E+00
DAV:   5    -0.110310403584E+04   -0.15372E+00   -0.98430E+00 18200   0.115E+01    0.557E+00
DAV:   6    -0.110326371412E+04   -0.15968E+00   -0.40684E+00 17304   0.948E+00    0.413E+00
DAV:   7    -0.110330205794E+04   -0.38344E-01   -0.21811E+00 17016   0.693E+00    0.345E+00
DAV:   8    -0.110324102120E+04    0.61037E-01   -0.12327E+00 17208   0.560E+00    0.208E+00
DAV:   9    -0.110324163056E+04   -0.60936E-03   -0.53347E-01 17944   0.362E+00    0.150E+00
DAV:  10    -0.110322168067E+04    0.19950E-01   -0.19342E-01 17728   0.260E+00    0.932E-01
DAV:  11    -0.110321448411E+04    0.71966E-02   -0.10104E-01 17120   0.160E+00    0.528E-01
DAV:  12    -0.110321451805E+04   -0.33948E-04   -0.48168E-02 17536   0.116E+00    0.321E-01
DAV:  13    -0.110321475243E+04   -0.23438E-03   -0.16849E-02 17304   0.676E-01    0.209E-01
DAV:  14    -0.110321494268E+04   -0.19026E-03   -0.58281E-03 17624   0.358E-01    0.144E-01
DAV:  15    -0.110321518502E+04   -0.24234E-03   -0.38304E-03 16120   0.284E-01    0.108E-01
DAV:  16    -0.110321528531E+04   -0.10029E-03   -0.20439E-03 15856   0.232E-01    0.613E-02
DAV:  17    -0.110321536037E+04   -0.75066E-04   -0.88990E-04 13776   0.143E-01    0.373E-02
DAV:  18    -0.110321538130E+04   -0.20923E-04   -0.39195E-04 11736   0.101E-01    0.195E-02
DAV:  19    -0.110321540152E+04   -0.20226E-04   -0.19061E-04  9648   0.680E-02    0.162E-02
DAV:  20    -0.110321540954E+04   -0.80197E-05   -0.10137E-04  9048   0.604E-02
   1 F= -.11032154E+04 E0= -.11030648E+04  d E =-.301284E+00
```

This is critic2's table, with the atoms in order of atomic number. Volumes are in bohr³, each of 0.14818 Å³. The last column has the valence electrons in each basin, and the columns cp, ncp and mult, which label the sites, aren't used. Nor are Pop and Lap, the sums of the whole density and its Laplacian, which the cusps spoil.

```
* Integrated atomic properties
# Integrable properties 1 to 4
# Id   cp   ncp   Name  Z   mult     Volume            Pop             Lap          electrons
  1    1    1      Si   14  --   3.26059108E+02  1.64032228E+01 -2.07456267E-01  6.09230501E+00
  2    2    2      Si   14  --   1.95150439E+02  1.56227745E+01  1.75919716E-01  5.90840718E+00
  3    3    3      Si   14  --   1.33970503E+02  1.52455324E+01  1.08414870E+00  5.39848562E+00
  4    4    4      Si   14  --   2.62901735E+02  1.52511674E+01 -1.35470357E+00  5.48397193E+00
  5    5    5      Si   14  --   1.84307130E+02  1.57071249E+01  1.73106614E+00  5.77707947E+00
  6    6    6      Si   14  --   1.78163707E+02  1.59721566E+01 -5.46217949E-03  5.90559818E+00
  7    7    7      Si   14  --   1.67648952E+02  1.51664502E+01  1.93228587E-01  5.25258188E+00
  8    8    8      Si   14  --   1.88707022E+02  1.56031511E+01  1.06938289E+00  5.83231687E+00
  9    9    9      Si   14  --   1.77085896E+02  1.59238931E+01 -2.94809514E-01  5.89678725E+00
  10   10   10     Si   14  --   3.29327070E+02  1.60342895E+01  2.89980419E+00  6.12119310E+00
  11   11   11     Si   14  --   1.92474929E+02  1.59682840E+01  4.68336471E-01  5.88130238E+00
  12   12   12     Si   14  --   1.38567568E+02  1.52099859E+01  1.95963392E+00  5.43707858E+00
  13   13   13     Si   14  --   2.76442040E+02  1.56487695E+01 -5.97866283E+00  5.48625926E+00
  14   14   14     Si   14  --   1.85763643E+02  1.55774020E+01  1.13788859E+00  5.79130221E+00
  15   15   15     Si   14  --   1.82432045E+02  1.57993488E+01 -2.23039869E-01  5.86958704E+00
  16   16   16     Si   14  --   1.78231215E+02  1.58748781E+01  2.77560255E-01  5.23043856E+00
  17   17   17     Si   14  --   1.90320575E+02  1.56219013E+01  1.66206545E-01  5.85565655E+00
  18   18   18     Si   14  --   1.79098850E+02  1.58482607E+01  2.38902584E-01  5.88039720E+00
  19   19   19     Ti   22  --   7.67535248E+01  2.01564758E+01 -5.91994384E-01  1.08304186E+01
  20   20   20     Ti   22  --   1.04415561E+02  2.08207159E+01  2.43121096E-01  1.12140309E+01
  21   21   21     Ti   22  --   8.33618809E+01  2.02510589E+01  4.16252356E-01  1.09644265E+01
  22   22   22     Ti   22  --   9.21699804E+01  2.04997572E+01 -2.29031206E-01  1.10044644E+01
  23   23   23     Ti   22  --   7.44654551E+01  2.00226419E+01  3.37860982E-01  1.08399534E+01
  24   24   24     Ti   22  --   9.52520268E+01  2.02854331E+01  4.14109571E-01  1.10628319E+01
  25   25   25     Ti   22  --   1.01585828E+02  2.19003766E+01 -2.19491133E+00  1.11559759E+01
  26   26   26     Ti   22  --   1.02077726E+02  2.03773792E+01  7.69197540E-02  1.11541579E+01
  27   27   27     Ti   22  --   8.72930090E+01  2.11641188E+01  3.06580364E-01  1.09136612E+01
  28   28   28     Ti   22  --   7.63243739E+01  2.01850971E+01  3.94381766E-01  1.08208923E+01
  29   29   29     Ti   22  --   1.03463009E+02  2.01686202E+01  2.52495076E-02  1.12007441E+01
  30   30   30     Ti   22  --   8.36250823E+01  2.03531915E+01 -4.38800398E-02  1.09623707E+01
  31   31   31     Ti   22  --   9.46638037E+01  2.09581801E+01  3.87523587E-01  1.09707200E+01
  32   32   32     Ti   22  --   7.42732531E+01  1.99571183E+01  5.18082822E-03  1.08372582E+01
  33   33   33     Ti   22  --   9.79992487E+01  2.04643118E+01 -3.88980567E-03  1.10737643E+01
  34   34   34     Ti   22  --   1.01932852E+02  2.03222405E+01  7.50639532E-01  1.11515242E+01
  35   35   35     Ti   22  --   1.01533085E+02  2.04854248E+01 -6.29844959E-01  1.11606674E+01
  36   36   36     Ti   22  --   8.51218668E+01  2.03771849E+01 -9.87907959E-01  1.09020766E+01
  37   37   37     Ba   56  --   3.39962220E+02  5.42544671E+01  8.10910665E+01  9.78409601E+00
  38   38   38     Ba   56  --   4.32238606E+02  5.44778832E+01 -3.16064389E+00  9.99093736E+00
  39   39   39     Ba   56  --   2.03070257E+02  5.71448896E+01 -3.28748581E+00  9.11070078E+00
  40   40   40     Ba   56  --   2.73558066E+02  5.26269492E+01  4.34968631E-01  9.15964717E+00
  41   41   41     Ba   56  --   2.52490421E+02  5.32553171E+01  1.38793257E+00  9.23897452E+00
  42   42   42     Ba   56  --   3.17557933E+02  5.34146989E+01 -8.29202299E-01  9.34932296E+00
  43   43   43     Ba   56  --   2.49687075E+02  5.24694487E+01 -3.50809835E-01  9.40111493E+00
  44   44   44     Ba   56  --   2.70690328E+02  5.30084671E+01 -1.63876060E+00  9.14316529E+00
  45   45   45     Ba   56  --   3.83002586E+02  5.60317277E+01 -1.48221934E-01  9.73964809E+00
  46   46   46     Ba   56  --   2.48515529E+02  5.34496378E+01  4.04967150E-01  9.14768319E+00
  47   47   47     Ba   56  --   2.58076228E+02  6.23976625E+01  1.84246492E+00  9.33356779E+00
  48   48   48     Ba   56  --   3.26607683E+02  5.38418961E+01 -2.66843813E+00  9.53148991E+00
  49   49   49     Ba   56  --   2.88420570E+02  5.33997816E+01 -3.39276676E+00  9.43006148E+00
  50   50   50     Ba   56  --   3.72858722E+02  5.67531794E+01  2.70955148E-01  9.73044837E+00
  51   51   51     Ba   56  --   2.15373807E+02  5.26432937E+01  1.22741688E+00  9.00984154E+00
  52   52   52     Ba   56  --   2.66992165E+02  5.35289222E+01 -1.07268871E+00  9.14412142E+00
  53   53   53     Ba   56  --   3.04252990E+02  2.31482084E+02 -8.28066947E+01  9.46427591E+00
  54   54   54     Ba   56  --   4.13727248E+02  5.33348031E+01  4.51616431E+00  9.91577829E+00
  55   55   55     Ba   56  --   2.56134427E+02  5.31848074E+01 -9.26138031E-01  9.33460685E+00
  56   56   56     Ba   56  --   2.63889578E+02  5.39809352E+01 -2.24352749E+00  9.17595312E+00
  57   57   57     Ba   56  --   4.03637149E+02  5.72914687E+01  5.12950831E+00  9.98184007E+00
  58   58   58     Ba   56  --   3.19387961E+02  5.36821332E+01 -1.72581923E+00  9.63008043E+00
  59   59   59     Ba   56  --   2.49090115E+02  5.50356578E+01  8.62638615E+00  9.31913887E+00
  60   60   60     Ba   56  --   3.35745865E+02  5.30385062E+01 -2.69493721E+00  9.61281895E+00
------------------------------------------------------------------------------------------------
  Sum                            1.25479315E+04  2.13495654E+03 -1.30575550E-10  5.28000000E+02
```

critic2 took 20.2 s, reading the grids included, with 16 threads (Intel(R) Xeon(R) Processor).

The basins hold 528.000 of the cell's 528 valence electrons, and fill 1859.41 of its 1859.41 Å³. An atom's charge is the valence count that the calculation gives it, less the electrons N in its basin. Its radius is that of a sphere of the basin's volume.

| Site | Atoms | Fractional position | Valence | N | Charge (e) | Volume (Å³) | Radius (Å) |
| --- | --- | --- | --- | --- | --- | --- | --- |
| Ba1 | 1 | 0.146 0.092 0.025 | 10 | 9.784 | +0.216 | 50.38 | 2.29 |
| Ba2 | 1 | 0.292 0.693 0.875 | 10 | 9.991 | +0.009 | 64.05 | 2.48 |
| Ba3 | 1 | 0.658 0.751 0.285 | 10 | 9.111 | +0.889 | 30.09 | 1.93 |
| Ba4 | 1 | 0.560 0.598 0.665 | 10 | 9.160 | +0.840 | 40.54 | 2.13 |
| Ba5 | 1 | 0.800 0.842 0.084 | 10 | 9.239 | +0.761 | 37.42 | 2.07 |
| Ba6 | 1 | 0.820 0.864 0.892 | 10 | 9.349 | +0.651 | 47.06 | 2.24 |
| Ba7 | 1 | 0.366 0.564 0.241 | 10 | 9.401 | +0.599 | 37.00 | 2.07 |
| Ba8 | 1 | 0.051 0.767 0.664 | 10 | 9.143 | +0.857 | 40.11 | 2.12 |
| Ba9 | 1 | 0.831 0.537 0.882 | 10 | 9.740 | +0.260 | 56.76 | 2.38 |
| Ba10 | 1 | 0.295 0.793 0.058 | 10 | 9.148 | +0.852 | 36.83 | 2.06 |
| Ba11 | 1 | 0.415 0.005 0.215 | 10 | 9.334 | +0.666 | 38.24 | 2.09 |
| Ba12 | 1 | 0.049 0.429 0.677 | 10 | 9.531 | +0.469 | 48.40 | 2.26 |
| Ba13 | 1 | 0.558 0.520 0.061 | 10 | 9.430 | +0.570 | 42.74 | 2.17 |
| Ba14 | 1 | 0.825 0.192 0.869 | 10 | 9.730 | +0.270 | 55.25 | 2.36 |
| Ba15 | 1 | 0.171 0.260 0.276 | 10 | 9.010 | +0.990 | 31.92 | 1.97 |
| Ba16 | 1 | 0.057 0.098 0.662 | 10 | 9.144 | +0.856 | 39.56 | 2.11 |
| Ba17 | 1 | 0.065 0.390 0.070 | 10 | 9.464 | +0.536 | 45.09 | 2.21 |
| Ba18 | 1 | 0.340 0.361 0.870 | 10 | 9.916 | +0.084 | 61.31 | 2.45 |
| Ba19 | 1 | 0.886 0.062 0.235 | 10 | 9.335 | +0.665 | 37.96 | 2.08 |
| Ba20 | 1 | 0.548 0.264 0.661 | 10 | 9.176 | +0.824 | 39.10 | 2.11 |
| Ba21 | 1 | 0.360 0.031 0.850 | 10 | 9.982 | +0.018 | 59.81 | 2.43 |
| Ba22 | 1 | 0.607 0.220 0.062 | 10 | 9.630 | +0.370 | 47.33 | 2.24 |
| Ba23 | 1 | 0.907 0.554 0.198 | 10 | 9.319 | +0.681 | 36.91 | 2.07 |
| Ba24 | 1 | 0.559 0.925 0.673 | 10 | 9.613 | +0.387 | 49.75 | 2.28 |
| Ti1 | 1 | 0.589 0.667 0.470 | 12 | 10.830 | +1.170 | 11.37 | 1.40 |
| Ti2 | 1 | 0.972 0.596 0.529 | 12 | 11.214 | +0.786 | 15.47 | 1.55 |
| Ti3 | 1 | 0.237 0.649 0.420 | 12 | 10.964 | +1.036 | 12.35 | 1.43 |
| Ti4 | 1 | 0.122 0.865 0.335 | 12 | 11.005 | +0.995 | 13.66 | 1.48 |
| Ti5 | 1 | 0.107 0.830 0.476 | 12 | 10.840 | +1.160 | 11.03 | 1.38 |
| Ti6 | 1 | 0.235 0.407 0.412 | 12 | 11.063 | +0.937 | 14.11 | 1.50 |
| Ti7 | 1 | 0.471 0.861 0.520 | 12 | 11.156 | +0.844 | 15.05 | 1.53 |
| Ti8 | 1 | 0.348 0.477 0.524 | 12 | 11.154 | +0.846 | 15.13 | 1.53 |
| Ti9 | 1 | 0.362 0.030 0.402 | 12 | 10.914 | +1.086 | 12.94 | 1.46 |
| Ti10 | 1 | 0.097 0.168 0.466 | 12 | 10.821 | +1.179 | 11.31 | 1.39 |
| Ti11 | 1 | 0.476 0.097 0.523 | 12 | 11.201 | +0.799 | 15.33 | 1.54 |
| Ti12 | 1 | 0.744 0.152 0.415 | 12 | 10.962 | +1.038 | 12.39 | 1.44 |
| Ti13 | 1 | 0.640 0.370 0.332 | 12 | 10.971 | +1.029 | 14.03 | 1.50 |
| Ti14 | 1 | 0.608 0.332 0.474 | 12 | 10.837 | +1.163 | 11.01 | 1.38 |
| Ti15 | 1 | 0.734 0.907 0.412 | 12 | 11.074 | +0.926 | 14.52 | 1.51 |
| Ti16 | 1 | 0.976 0.362 0.520 | 12 | 11.152 | +0.848 | 15.10 | 1.53 |
| Ti17 | 1 | 0.848 0.979 0.523 | 12 | 11.161 | +0.839 | 15.05 | 1.53 |
| Ti18 | 1 | 0.857 0.526 0.407 | 12 | 10.902 | +1.098 | 12.61 | 1.44 |
| Si1 | 1 | 0.558 0.021 0.986 | 4 | 6.092 | -2.092 | 48.32 | 2.26 |
| Si2 | 1 | 0.282 0.667 0.547 | 4 | 5.908 | -1.908 | 28.92 | 1.90 |
| Si3 | 1 | 0.905 0.726 0.414 | 4 | 5.399 | -1.399 | 19.85 | 1.68 |
| Si4 | 1 | 0.103 0.816 0.214 | 4 | 5.484 | -1.484 | 38.96 | 2.10 |
| Si5 | 1 | 0.783 0.775 0.535 | 4 | 5.777 | -1.777 | 27.31 | 1.87 |
| Si6 | 1 | 0.416 0.835 0.395 | 4 | 5.906 | -1.906 | 26.40 | 1.85 |
| Si7 | 1 | 0.050 0.671 0.316 | 4 | 5.253 | -1.253 | 24.84 | 1.81 |
| Si8 | 1 | 0.197 0.978 0.537 | 4 | 5.832 | -1.832 | 27.96 | 1.88 |
| Si9 | 1 | 0.516 0.526 0.395 | 4 | 5.897 | -1.897 | 26.24 | 1.84 |
| Si10 | 1 | 0.970 0.644 0.008 | 4 | 6.121 | -2.121 | 48.80 | 2.27 |
| Si11 | 1 | 0.787 0.169 0.542 | 4 | 5.881 | -1.881 | 28.52 | 1.90 |
| Si12 | 1 | 0.413 0.230 0.407 | 4 | 5.437 | -1.437 | 20.53 | 1.70 |
| Si13 | 1 | 0.645 0.328 0.209 | 4 | 5.486 | -1.486 | 40.96 | 2.14 |
| Si14 | 1 | 0.286 0.274 0.533 | 4 | 5.791 | -1.791 | 27.53 | 1.87 |
| Si15 | 1 | 0.922 0.334 0.395 | 4 | 5.870 | -1.870 | 27.03 | 1.86 |
| Si16 | 1 | 0.564 0.177 0.308 | 4 | 5.230 | -1.230 | 26.41 | 1.85 |
| Si17 | 1 | 0.696 0.476 0.540 | 4 | 5.856 | -1.856 | 28.20 | 1.89 |
| Si18 | 1 | 0.017 0.026 0.394 | 4 | 5.880 | -1.880 | 26.54 | 1.85 |

For an error bar the charges were found again in r²SCAN with lighter settings: 500 eV, a 3×2×2 mesh, a grid of 90×150×240 points and no rVV10.

```
* Integrated atomic properties
# Integrable properties 1 to 4
# Id   cp   ncp   Name  Z   mult     Volume            Pop             Lap          electrons
  1    1    1      Si   14  --   3.25939006E+02  1.62491895E+01 -1.48287465E+00  6.09638680E+00
  2    2    2      Si   14  --   1.94856581E+02  1.58123394E+01  6.58603289E-01  5.90490448E+00
  3    3    3      Si   14  --   1.33770233E+02  1.50861851E+01  8.99598950E-01  5.39675393E+00
  4    4    4      Si   14  --   2.63083324E+02  1.50303314E+01 -5.74754217E-01  5.49180981E+00
  5    5    5      Si   14  --   1.84054930E+02  1.52192160E+01 -1.01308922E+00  5.77578805E+00
  6    6    6      Si   14  --   1.77921432E+02  1.56446423E+01 -1.75398221E+00  5.90384163E+00
  7    7    7      Si   14  --   1.67725929E+02  1.47946636E+01 -2.95288977E-01  5.25856680E+00
  8    8    8      Si   14  --   1.88472276E+02  1.54764232E+01  9.97056533E-01  5.83100795E+00
  9    9    9      Si   14  --   1.76381705E+02  1.57687159E+01  6.89095907E-01  5.88606835E+00
  10   10   10     Si   14  --   3.28953550E+02  1.59930756E+01 -1.41406639E-02  6.12467590E+00
  11   11   11     Si   14  --   1.92231419E+02  1.57566845E+01  9.61796954E-01  5.87977272E+00
  12   12   12     Si   14  --   1.38410422E+02  1.51090127E+01  4.01108250E-01  5.43674366E+00
  13   13   13     Si   14  --   2.76748716E+02  1.71799721E+01  8.25725175E-01  5.49419856E+00
  14   14   14     Si   14  --   1.85568854E+02  1.66027763E+01 -3.16268618E-01  5.79093160E+00
  15   15   15     Si   14  --   1.82210131E+02  1.78120006E+01 -2.56146812E+00  5.86886401E+00
  16   16   16     Si   14  --   1.78112892E+02  1.50780884E+01 -2.03136909E-01  5.23438986E+00
  17   17   17     Si   14  --   1.90024260E+02  1.53147254E+01  5.98972646E-01  5.85335831E+00
  18   18   18     Si   14  --   1.78407177E+02  1.54668052E+01  1.97512004E-02  5.87001194E+00
  19   19   19     Ti   22  --   7.67715836E+01  2.34226401E+01  9.18598341E-01  1.08298273E+01
  20   20   20     Ti   22  --   1.04300457E+02  1.99997253E+01  8.66011144E-02  1.12146583E+01
  21   21   21     Ti   22  --   8.35998839E+01  1.97983102E+01 -8.62788288E-01  1.09685936E+01
  22   22   22     Ti   22  --   9.23572177E+01  2.10881821E+01  2.01222310E+00  1.10049206E+01
  23   23   23     Ti   22  --   7.44075986E+01  1.96584117E+01 -1.86040826E-01  1.08367567E+01
  24   24   24     Ti   22  --   9.54371431E+01  2.45087130E+01 -2.50843272E-01  1.10674537E+01
  25   25   25     Ti   22  --   1.01577213E+02  2.12576236E+01  1.17918491E+00  1.11593358E+01
  26   26   26     Ti   22  --   1.01866261E+02  2.00720205E+01 -2.55036604E-01  1.11527619E+01
  27   27   27     Ti   22  --   8.71653139E+01  1.95173454E+01 -1.64442732E-01  1.09107662E+01
  28   28   28     Ti   22  --   7.62994828E+01  2.05676147E+01 -1.31173716E-01  1.08191700E+01
  29   29   29     Ti   22  --   1.03363720E+02  2.00999411E+01 -9.14085332E-02  1.12018043E+01
  30   30   30     Ti   22  --   8.38709653E+01  2.02387036E+01 -5.61259132E-01  1.09662250E+01
  31   31   31     Ti   22  --   9.48670692E+01  1.96663694E+01  1.47984278E+00  1.09717469E+01
  32   32   32     Ti   22  --   7.42058545E+01  2.00845001E+01 -5.11637646E-01  1.08335637E+01
  33   33   33     Ti   22  --   9.83282427E+01  2.46602900E+01  8.55252319E-01  1.10804117E+01
  34   34   34     Ti   22  --   1.01933257E+02  2.14645922E+01  1.96304152E+00  1.11554605E+01
  35   35   35     Ti   22  --   1.01506445E+02  2.02990066E+01 -5.01218464E-01  1.11604855E+01
  36   36   36     Ti   22  --   8.49869505E+01  2.14693840E+01 -1.27454399E+00  1.08985891E+01
  37   37   37     Ba   56  --   3.38985475E+02  7.19452417E+01 -1.07313637E-01  9.77683175E+00
  38   38   38     Ba   56  --   4.33768081E+02  5.80407588E+01  3.12041520E+00  9.99838085E+00
  39   39   39     Ba   56  --   2.03068767E+02  5.20979155E+01 -3.01972332E-01  9.10809645E+00
  40   40   40     Ba   56  --   2.72910057E+02  5.06265474E+01 -3.79413725E-01  9.15593896E+00
  41   41   41     Ba   56  --   2.51881702E+02  5.51046069E+01 -1.35470985E+00  9.23329522E+00
  42   42   42     Ba   56  --   3.17937519E+02  5.41258265E+01  6.00077653E-01  9.34995573E+00
  43   43   43     Ba   56  --   2.50923391E+02  5.41979715E+01 -1.48714471E+00  9.40869045E+00
  44   44   44     Ba   56  --   2.69748416E+02  5.25726002E+01  7.13357140E-01  9.13713324E+00
  45   45   45     Ba   56  --   3.84904629E+02  5.19840308E+01  2.13247606E-01  9.74938294E+00
  46   46   46     Ba   56  --   2.48263761E+02  5.39733114E+01  1.89927639E+00  9.14492111E+00
  47   47   47     Ba   56  --   2.58382967E+02  5.12607147E+01  6.19394051E-01  9.33180318E+00
  48   48   48     Ba   56  --   3.27691806E+02  5.07637331E+01 -1.56736013E+00  9.53754830E+00
  49   49   49     Ba   56  --   2.88218355E+02  5.50780267E+01  5.79302595E-01  9.42655590E+00
  50   50   50     Ba   56  --   3.73286565E+02  5.35277840E+01 -6.17214241E-01  9.73248941E+00
  51   51   51     Ba   56  --   2.15162436E+02  5.42852411E+01  5.56751787E-01  9.00598558E+00
  52   52   52     Ba   56  --   2.66368067E+02  5.48090775E+01  9.03369930E-01  9.13941695E+00
  53   53   53     Ba   56  --   3.04828700E+02  5.22359845E+01  1.56260593E+00  9.46657262E+00
  54   54   54     Ba   56  --   4.13949590E+02  5.32475233E+01 -9.80396145E-01  9.91837227E+00
  55   55   55     Ba   56  --   2.55955351E+02  5.30273306E+01 -4.30827593E-01  9.33083526E+00
  56   56   56     Ba   56  --   2.63010537E+02  5.07813983E+01 -5.72762646E-01  9.16904747E+00
  57   57   57     Ba   56  --   4.04625687E+02  5.24100621E+01 -4.63584810E+00  9.98892815E+00
  58   58   58     Ba   56  --   3.21035538E+02  5.47908640E+01 -7.25761616E-01  9.63969678E+00
  59   59   59     Ba   56  --   2.49176952E+02  5.25580157E+01 -8.43677683E-01  9.31667888E+00
  60   60   60     Ba   56  --   3.34129681E+02  5.22543959E+01  1.69554792E+00  9.60283685E+00
------------------------------------------------------------------------------------------------
  Sum                            1.25479315E+04  1.95696718E+03 -6.98241465E-12  5.27999999E+02
```

critic2 took 10.1 s, reading the grids included, with 16 threads (Intel(R) Xeon(R) Processor).

The error bar is the size of the change in each element's mean. It covers the settings, but neither the functional nor the choice of how to divide space.

| Element | First run (e) | Lighter settings (e) | ± |
| --- | --- | --- | --- |
| Ba | +0.555 | +0.555 | 0.000 |
| Ti | +0.988 | +0.987 | 0.001 |
| Si | -1.728 | -1.728 | 0.000 |

Hirshfeld's rule divides space otherwise. It shares the density at each point among the atoms in proportion to their free, neutral densities, and usually gives smaller charges. Here it was applied to the smooth valence density of the first run.

```
* Integrated atomic properties
# Integrable properties 1 to 4
# Id   cp   ncp   Name  Z   mult     Volume            Pop             Lap          electrons
  1    1    1      Si   14  --   1.76182175E+02  1.46598197E+01 -9.11773268E-01  4.37312583E+00
  2    2    2      Si   14  --   1.21422333E+02  1.38821158E+01 -3.08481105E-01  4.21917376E+00
  3    3    3      Si   14  --   9.66787029E+01  1.39590520E+01 -4.86747745E-03  4.17008458E+00
  4    4    4      Si   14  --   1.58434316E+02  1.39439213E+01 -7.40381234E-01  4.20153257E+00
  5    5    5      Si   14  --   1.17239585E+02  1.40726847E+01 -2.62818484E-01  4.19378890E+00
  6    6    6      Si   14  --   1.11797217E+02  1.42129100E+01 -1.94876785E-01  4.20301028E+00
  7    7    7      Si   14  --   1.19687607E+02  1.40383847E+01 -3.28132414E-01  4.16071177E+00
  8    8    8      Si   14  --   1.19273695E+02  1.39281481E+01 -2.61888614E-01  4.20943874E+00
  9    9    9      Si   14  --   1.11961501E+02  1.41635595E+01 -2.30743829E-01  4.19160543E+00
  10   10   10     Si   14  --   1.77960317E+02  1.42483127E+01 -9.24362777E-01  4.35885840E+00
  11   11   11     Si   14  --   1.20492218E+02  1.42500836E+01 -3.06472779E-01  4.21472867E+00
  12   12   12     Si   14  --   9.86897556E+01  1.38849939E+01 -2.00843368E-02  4.16901239E+00
  13   13   13     Si   14  --   1.65013650E+02  1.43279318E+01 -7.32703983E-01  4.18841494E+00
  14   14   14     Si   14  --   1.17318730E+02  1.39330110E+01 -2.55311916E-01  4.19874370E+00
  15   15   15     Si   14  --   1.13358319E+02  1.40716541E+01 -1.67070253E-01  4.19887757E+00
  16   16   16     Si   14  --   1.25859383E+02  1.47604802E+01 -3.75658409E-01  4.14932677E+00
  17   17   17     Si   14  --   1.19545764E+02  1.39262390E+01 -2.79166788E-01  4.21185780E+00
  18   18   18     Si   14  --   1.13126565E+02  1.40976920E+01 -2.30914636E-01  4.18458579E+00
  19   19   19     Ti   22  --   1.13617613E+02  2.12741948E+01 -3.98060328E-02  1.19046659E+01
  20   20   20     Ti   22  --   1.29318949E+02  2.15917710E+01 -1.06103844E-01  1.19513098E+01
  21   21   21     Ti   22  --   1.16322880E+02  2.12399095E+01 -3.25285026E-02  1.19171660E+01
  22   22   22     Ti   22  --   1.31480596E+02  2.14706516E+01 -1.03273175E-01  1.19347281E+01
  23   23   23     Ti   22  --   1.09098995E+02  2.11422376E+01 -1.54835975E-02  1.19166753E+01
  24   24   24     Ti   22  --   1.26176815E+02  2.11633725E+01 -5.99083522E-02  1.19081297E+01
  25   25   25     Ti   22  --   1.29793503E+02  2.27142721E+01 -9.54590091E-02  1.19395284E+01
  26   26   26     Ti   22  --   1.29598883E+02  2.11952017E+01 -7.20410721E-02  1.19408571E+01
  27   27   27     Ti   22  --   1.23936683E+02  2.21776914E+01 -7.14911165E-02  1.18899783E+01
  28   28   28     Ti   22  --   1.13809853E+02  2.13145389E+01 -4.37804261E-02  1.19061067E+01
  29   29   29     Ti   22  --   1.29145456E+02  2.09465669E+01 -7.89303171E-02  1.19458837E+01
  30   30   30     Ti   22  --   1.17421973E+02  2.13487905E+01 -3.23705978E-02  1.19213550E+01
  31   31   31     Ti   22  --   1.36433148E+02  2.19396585E+01 -1.13298186E-01  1.19128963E+01
  32   32   32     Ti   22  --   1.08908432E+02  2.10821491E+01 -1.41495579E-02  1.19194426E+01
  33   33   33     Ti   22  --   1.27056781E+02  2.13269598E+01 -5.22527222E-02  1.19051186E+01
  34   34   34     Ti   22  --   1.30449277E+02  2.11366712E+01 -6.01260385E-02  1.19359395E+01
  35   35   35     Ti   22  --   1.28831908E+02  2.13044829E+01 -7.72311621E-02  1.19478624E+01
  36   36   36     Ti   22  --   1.21931186E+02  2.14071526E+01 -7.65135487E-02  1.18931743E+01
  37   37   37     Ba   56  --   3.42613669E+02  5.43983356E+01  2.02817503E-01  9.92367925E+00
  38   38   38     Ba   56  --   3.93647560E+02  5.44103546E+01  1.28301036E-01  9.92018233E+00
  39   39   39     Ba   56  --   2.48751383E+02  5.79406853E+01  6.10486634E-01  9.89086432E+00
  40   40   40     Ba   56  --   3.42495613E+02  5.33525839E+01  4.12786557E-01  9.87660252E+00
  41   41   41     Ba   56  --   3.12282517E+02  5.39220642E+01  3.49447086E-01  9.89674183E+00
  42   42   42     Ba   56  --   3.75703366E+02  5.39751602E+01  2.20451860E-01  9.90448349E+00
  43   43   43     Ba   56  --   2.75928473E+02  5.29686706E+01  4.95807288E-01  9.89082894E+00
  44   44   44     Ba   56  --   3.42801181E+02  5.37482567E+01  4.13235551E-01  9.87500440E+00
  45   45   45     Ba   56  --   3.94841326E+02  5.62407130E+01  1.28665191E-01  9.94559115E+00
  46   46   46     Ba   56  --   3.20215482E+02  5.41967914E+01  3.58147253E-01  9.88609765E+00
  47   47   47     Ba   56  --   2.94770299E+02  6.29290655E+01  4.35922949E-01  9.85810891E+00
  48   48   48     Ba   56  --   3.51932180E+02  5.42048679E+01  2.79641051E-01  9.89409460E+00
  49   49   49     Ba   56  --   3.32706087E+02  5.38834699E+01  3.00075149E-01  9.90790087E+00
  50   50   50     Ba   56  --   3.84514276E+02  5.69662712E+01  1.21533160E-01  9.94014046E+00
  51   51   51     Ba   56  --   2.74930220E+02  5.35034260E+01  6.44800400E-01  9.85574109E+00
  52   52   52     Ba   56  --   3.38074521E+02  5.42697092E+01  4.09349453E-01  9.87614133E+00
  53   53   53     Ba   56  --   3.47609458E+02  2.31932583E+02  1.48313618E-02  9.90975688E+00
  54   54   54     Ba   56  --   4.05810515E+02  5.33565216E+01  4.21194402E-02  9.93716488E+00
  55   55   55     Ba   56  --   2.88305259E+02  5.37416261E+01  4.94313130E-01  9.88229351E+00
  56   56   56     Ba   56  --   3.29849071E+02  5.47036281E+01  4.13054168E-01  9.89038425E+00
  57   57   57     Ba   56  --   3.73890210E+02  5.72579150E+01  1.21445313E-01  9.94437930E+00
  58   58   58     Ba   56  --   3.40172367E+02  5.39905636E+01  2.72243757E-01  9.93234419E+00
  59   59   59     Ba   56  --   2.82511034E+02  5.55998232E+01  5.22411797E-01  9.87361469E+00
  60   60   60     Ba   56  --   3.46200687E+02  5.33261855E+01  2.88569258E-01  9.90016363E+00
------------------------------------------------------------------------------------------------
  Sum                            1.25479315E+04  2.13495654E+03 -2.77664058E-09  5.28000000E+02
```

critic2 took 34.8 s, reading the grids included, with 16 threads (Intel(R) Xeon(R) Processor).

| Element | Valence | Mean N | Hirshfeld charge (e) | Bader charge (e) |
| --- | --- | --- | --- | --- |
| Ba | 10 | 9.901 | +0.099 | +0.555 |
| Ti | 12 | 11.922 | +0.078 | +0.988 |
| Si | 4 | 4.211 | -0.211 | -1.728 |
